# Searches of neighbouring compositions: LiLaYGe3Se9Cl

DFT here is VASP in r²SCAN+rVV10. “The potential” is a learned interatomic potential.

Y2Ge3Se9, as DFT relaxed it:
P1; a 3.783, b 6.387, c 15.846, α 78.5, β 89.9, γ 90.0
Y 0.956 0.884 0.830
Y 0.955 0.119 0.354
Ge 0.456 0.713 0.245
Ge 0.455 0.369 0.940
Ge 0.455 0.966 0.592
Se 0.456 0.356 0.231
Se 0.454 0.251 0.472
Se 0.455 0.776 0.384
Se 0.954 0.497 0.011
Se 0.458 0.133 0.712
Se 0.957 0.913 0.173
Se 0.955 0.729 0.592
Se 0.457 0.570 0.800
Se 0.455 0.998 0.954
Y has 7 Se at 2.86–3.39 Å; Ge has 4 Se at 2.32–2.43 Å.

The relaxation of Y2Ge3Se9 on the coarser k-mesh, printed by the script:
step   energy/eV  volume/Å³  force/(eV/Å)  pressure/GPa  cycles
   1  -221.25865      367.1        0.1407         1.184      11
   2  -221.27295    374.482        0.1553         0.709      10
   3  -221.28738    375.787        0.0242        -0.061      12
   4  -221.28852    375.191        0.0137         0.022      12

VASP's OSZICAR for Y2Ge3Se9, on the final 6×4×2 k-mesh:
       N       E                     dE             d eps       ncg     rms          rms(c)
DAV:   1    -0.221355095986E+03   -0.22136E+03   -0.26194E+00  5752   0.110E+01    0.125E+00
DAV:   2    -0.221314980410E+03    0.40116E-01   -0.31301E-01  5672   0.356E+00    0.767E-01
DAV:   3    -0.221309481250E+03    0.54992E-02   -0.70749E-02  6616   0.164E+00    0.723E-01
DAV:   4    -0.221311272245E+03   -0.17910E-02   -0.20468E-02  5808   0.501E-01    0.654E-01
DAV:   5    -0.221311522820E+03   -0.25057E-03   -0.68998E-03  6264   0.467E-01    0.105E-01
DAV:   6    -0.221311385610E+03    0.13721E-03   -0.13904E-03  6496   0.213E-01    0.883E-02
DAV:   7    -0.221311298912E+03    0.86698E-04   -0.27289E-04  7208   0.732E-02    0.638E-02
DAV:   8    -0.221311302237E+03   -0.33248E-05   -0.94234E-05  4896   0.334E-02    0.319E-02
DAV:   9    -0.221311297405E+03    0.48315E-05   -0.41580E-05  5664   0.291E-02    0.847E-03
DAV:  10    -0.221311297575E+03   -0.16912E-06   -0.63333E-06  3304   0.171E-02
   1 F= -.22131130E+03 E0= -.22131130E+03  d E =-.581178E-29

LaYGe3Se9, as DFT relaxed it:
Cm; a 26.652, b 3.903, c 14.624, α 90.0, β 99.8, γ 90.0
La 2a 0.934 0.500 0.539
La 2a 0.726 0.000 0.535
Y 2a 0.880 0.500 0.014
Y 2a 0.664 0.000 0.005
Ge 2a 0.706 0.500 0.796
Ge 2a 0.544 0.500 0.039
Ge 2a 0.890 0.000 0.755
Ge 2a 0.694 0.500 0.303
Ge 2a 0.557 0.500 0.509
Ge 2a 0.906 0.000 0.236
Se 2a 0.644 0.500 0.564
Se 2a 0.764 0.500 0.692
Se 2a 0.740 0.500 0.957
Se 2a 0.514 0.500 0.635
Se 2a 0.853 0.000 0.595
Se 2a 0.650 0.000 0.785
Se 2a 0.838 0.000 0.871
Se 2a 0.947 0.500 0.764
Se 2a 0.589 0.500 0.917
Se 2a 0.578 0.000 0.131
Se 2a 0.706 0.500 0.148
Se 2a 0.770 0.500 0.410
Se 2a 0.956 0.000 0.983
Se 2a 0.833 0.000 0.121
Se 2a 0.647 0.000 0.347
Se 2a 0.890 0.000 0.387
Se 2a 0.954 0.500 0.195
Se 2a 0.524 0.000 0.414
La has 8 Se at 3.02–3.36 Å; Y has 7 or 8 Se at 2.90–3.17 Å; Ge has 4 Se at 2.32–2.47 Å.

The relaxation of LaYGe3Se9 on the coarser k-mesh, printed by the script:
step   energy/eV  volume/Å³  force/(eV/Å)  pressure/GPa  cycles
   1  -461.05229    731.557        0.1322         1.299      10
   2  -461.09083    746.268        0.1334         0.638      16
   3  -461.11932    749.282        0.0625        -0.008      13
   4  -461.12429    749.403         0.017         0.034      13
   5  -461.28901    749.403        0.0937        -0.011      10
   6   -461.2631    764.473        0.0902         -0.56      22
   7   -461.2999    749.487         0.037         0.058      12

VASP's OSZICAR for LaYGe3Se9, on the final 6×2×2 k-mesh:
       N       E                     dE             d eps       ncg     rms          rms(c)
DAV:   1    -0.461382355356E+03   -0.46138E+03   -0.64738E+00  6880   0.165E+01    0.234E+00
DAV:   2    -0.461296932492E+03    0.85423E-01   -0.81437E-01  8072   0.776E+00    0.243E+00
DAV:   3    -0.461302262834E+03   -0.53303E-02   -0.22381E-01  8056   0.211E+00    0.187E+00
DAV:   4    -0.461301378995E+03    0.88384E-03   -0.24631E-02  8208   0.988E-01    0.122E+00
DAV:   5    -0.461299631650E+03    0.17473E-02   -0.36801E-02  7696   0.111E+00    0.450E-01
DAV:   6    -0.461299918367E+03   -0.28672E-03   -0.73449E-03  8176   0.481E-01    0.161E-01
DAV:   7    -0.461299967334E+03   -0.48967E-04   -0.92538E-04  8216   0.160E-01    0.696E-02
DAV:   8    -0.461299981850E+03   -0.14516E-04   -0.16500E-04  7848   0.824E-02    0.472E-02
DAV:   9    -0.461299966431E+03    0.15419E-04   -0.19283E-05  4136   0.403E-02    0.265E-02
DAV:  10    -0.461299960984E+03    0.54470E-05   -0.70178E-06  3688   0.430E-02
   1 F= -.46129996E+03 E0= -.46129996E+03  d E =-.813630E-21

La2Ge3Se9, as DFT relaxed it:
P1; a 7.053, b 7.124, c 16.315, α 101.6, β 93.9, γ 94.1
La 0.561 0.796 0.248
La 0.157 0.278 0.314
La 0.517 0.223 0.733
La 0.955 0.735 0.681
Ge 0.158 0.870 0.459
Ge 0.089 0.493 0.912
Ge 0.599 0.266 0.197
Ge 0.431 0.775 0.809
Ge 0.961 0.529 0.092
Ge 0.813 0.102 0.545
Se 0.078 0.266 0.002
Se 0.883 0.001 0.398
Se 0.345 0.576 0.678
Se 0.616 0.469 0.096
Se 0.401 0.022 0.400
Se 0.212 0.009 0.823
Se 0.107 0.628 0.229
Se 0.682 0.388 0.584
Se 0.730 0.945 0.825
Se 0.970 0.756 0.003
Se 0.584 0.454 0.333
Se 0.142 0.068 0.597
Se 0.428 0.553 0.903
Se 0.849 0.065 0.183
Se 0.617 0.875 0.590
Se 0.921 0.409 0.779
Se 0.328 0.052 0.160
Se 0.099 0.561 0.475
La has 7 or 8 Se at 3.00–3.58 Å; Ge has 4 Se at 2.29–2.46 Å.

The relaxation of La2Ge3Se9 on the coarser k-mesh, printed by the script:
step   energy/eV  volume/Å³  force/(eV/Å)  pressure/GPa  cycles
   1  -480.26377    783.619        0.1967         1.525      22
   2  -480.29367    799.389        0.1939         1.178      18
   3  -480.32149    804.889        0.0574         0.011      34
   4  -480.29663    789.009        0.2122         0.232      26
   5  -480.29903     785.21        0.0809          0.47      20
   6  -480.29958    784.054        0.0261         0.666      16
   7  -480.46524    784.053         0.111         0.264      26
   8  -480.48394    799.832        0.1088         0.389      21
   9  -480.44463    820.554        0.0503         -0.29      18
  10  -480.48864    807.181        0.0428        -0.517      32
  11  -480.45489    785.639        0.1767         0.446      19
  12  -480.29752    807.181        0.1515        -0.259      11
  13  -480.29275    791.133        0.1721          0.24      14
  14  -480.32234     801.08        0.0745        -0.035      16
  15  -480.32396    797.405        0.0944         0.171      17
  16  -480.32609    800.606        0.0346         0.021      13
  17  -480.48889    800.607        0.0965        -0.041      13
  18  -480.47081    784.694        0.0949         0.506      12
  19   -480.4993    798.067        0.0184         0.025      13

VASP's OSZICAR for La2Ge3Se9, on the final 4×4×2 k-mesh:
       N       E                     dE             d eps       ncg     rms          rms(c)
DAV:   1    -0.480593493147E+03   -0.48059E+03   -0.63253E+00 11775   0.161E+01    0.349E+00
DAV:   2    -0.480508077354E+03    0.85416E-01   -0.92826E-01 13200   0.800E+00    0.294E+00
DAV:   3    -0.480501739679E+03    0.63377E-02   -0.14591E-01 13020   0.204E+00    0.233E+00
DAV:   4    -0.480498262380E+03    0.34773E-02   -0.40824E-02 13185   0.149E+00    0.524E-01
DAV:   5    -0.480499366628E+03   -0.11042E-02   -0.23134E-02 13155   0.727E-01    0.536E-01
DAV:   6    -0.480499364060E+03    0.25680E-05   -0.37207E-03 13170   0.345E-01    0.612E-01
DAV:   7    -0.480499480535E+03   -0.11647E-03   -0.51862E-04 13080   0.130E-01    0.797E-01
DAV:   8    -0.480499250469E+03    0.23007E-03   -0.77665E-04 12150   0.216E-01    0.147E-01
DAV:   9    -0.480499233920E+03    0.16548E-04   -0.35469E-04 12390   0.847E-02    0.638E-02
DAV:  10    -0.480499212758E+03    0.21163E-04   -0.20956E-05  7110   0.376E-02    0.695E-02
DAV:  11    -0.480499188223E+03    0.24535E-04   -0.95204E-05  9240   0.464E-02    0.575E-02
DAV:  12    -0.480499188960E+03   -0.73676E-06   -0.10399E-05  6810   0.315E-02
   1 F= -.48049919E+03 E0= -.48049919E+03  d E =-.218029E-16

LiY2Ge3Se9Cl, as DFT relaxed it:
Cm; a 32.146, b 3.766, c 7.215, α 90.0, β 90.8, γ 90.0
Li 2a 0.413 0.500 0.195
Y 2a 0.481 0.000 0.764
Y 2a 0.265 0.000 0.342
Ge 2a 0.177 0.500 0.329
Ge 2a 0.355 0.500 0.580
Ge 2a 0.071 0.000 0.816
Se 2a 0.332 0.500 0.269
Se 2a 0.320 0.000 0.724
Se 2a 0.427 0.500 0.560
Se 2a 0.224 0.500 0.582
Se 2a 0.029 0.000 0.544
Se 2a 0.130 0.000 0.324
Se 2a 0.016 0.000 0.031
Se 2a 0.117 0.500 0.838
Se 2a 0.226 0.500 0.088
Cl 2a 0.419 0.000 0.014
Li has 4 Se/Cl at 2.30–2.68 Å; Y has 7 Se/Cl at 2.71–3.25 Å; Ge has 4 Se at 2.35–2.44 Å.

The relaxation of LiY2Ge3Se9Cl on the coarser k-mesh, printed by the script:
step   energy/eV  volume/Å³  force/(eV/Å)  pressure/GPa  cycles
   1  -234.62003    428.702        0.1857         1.019      11
   2  -234.63285    437.326        0.1796         0.561      11
   3  -234.64784    437.392        0.0303         0.029      12
   4   -234.6486    436.754        0.0264        -0.003      11
   5  -234.64889    436.781        0.0257          0.01      12
   6  -234.64915    436.729        0.0063         0.042      12

VASP's OSZICAR for LiY2Ge3Se9Cl, on the final 6×3×2 k-mesh:
       N       E                     dE             d eps       ncg     rms          rms(c)
DAV:   1    -0.234726481918E+03   -0.23473E+03   -0.28985E+00  3952   0.126E+01    0.178E+00
DAV:   2    -0.234686488096E+03    0.39994E-01   -0.23327E-01  4992   0.395E+00    0.107E+00
DAV:   3    -0.234685780051E+03    0.70805E-03   -0.45421E-02  5152   0.136E+00    0.103E+00
DAV:   4    -0.234686444973E+03   -0.66492E-03   -0.29596E-03  5048   0.306E-01    0.903E-01
DAV:   5    -0.234687266138E+03   -0.82116E-03   -0.22471E-03  4456   0.361E-01    0.186E-01
DAV:   6    -0.234687126125E+03    0.14001E-03   -0.53785E-04  4792   0.201E-01    0.107E-01
DAV:   7    -0.234687143687E+03   -0.17562E-04   -0.13224E-04  5144   0.462E-02    0.831E-02
DAV:   8    -0.234687144659E+03   -0.97197E-06   -0.56817E-06  2512   0.129E-02
   1 F= -.23468714E+03 E0= -.23468714E+03  d E =-.806978E-40

Y2Se3, as DFT relaxed it:
Pnma; a 11.094, b 4.016, c 10.951, α 90.0, β 90.0, γ 90.0
Y 4c 0.807 0.250 0.997
Y 4c 0.487 0.250 0.187
Se 4c 0.726 0.250 0.304
Se 4c 0.381 0.250 0.944
Se 4c 0.046 0.250 0.874
Y has 7 or 8 Se at 2.87–3.48 Å.

The relaxation of Y2Se3 on the coarser k-mesh, printed by the script:
step   energy/eV  volume/Å³  force/(eV/Å)  pressure/GPa  cycles
   1  -374.28335    493.066         0.058         -0.72      10
   2  -374.28537    483.267        0.0547          0.72      10
   3  -374.29932    487.902        0.0086         0.013      12

VASP's OSZICAR for Y2Se3, on the final 6×2×2 k-mesh:
       N       E                     dE             d eps       ncg     rms          rms(c)
DAV:   1    -0.374463615748E+03   -0.37446E+03   -0.56407E+00  3736   0.764E+00    0.202E+00
DAV:   2    -0.374329431384E+03    0.13418E+00   -0.43791E-01  4488   0.163E+00    0.126E+00
DAV:   3    -0.374321600805E+03    0.78306E-02   -0.76254E-02  4480   0.615E-01    0.171E+00
DAV:   4    -0.374323118336E+03   -0.15175E-02   -0.25412E-03  4920   0.122E-01    0.138E+00
DAV:   5    -0.374322895322E+03    0.22301E-03   -0.18705E-02  4464   0.387E-01    0.686E-01
DAV:   6    -0.374322733888E+03    0.16143E-03   -0.12302E-03  4280   0.952E-02    0.195E-01
DAV:   7    -0.374322733037E+03    0.85091E-06   -0.10940E-04  4528   0.245E-02    0.125E-01
DAV:   8    -0.374322736969E+03   -0.39325E-05   -0.22923E-05  3568   0.125E-02
   1 F= -.37432274E+03 E0= -.37432274E+03  d E =-.124270E-12

The lowest states of the two searches for LaYGe3Se9, in the potential:
group  atoms  Å³/atom  meV/atom
Cm        28    26.13       0.0
Cm        42    26.72       5.1
Cm        28    26.66       6.8
Cm        42    26.92       7.0
Cm        42    26.89       7.7
Cm        42    27.13       8.2
Pm        56    26.57       8.3
Cmc21     28    25.61      10.1
Cm        42    26.98      10.4
Cm        28    26.53      10.6
Cm        42    27.02      11.2
Pm        56    26.47      11.2

The lowest of them:
Cm; a 26.322, b 3.875, c 14.564, α 90.0, β 99.9, γ 90.0
La 2a 0.435 0.000 0.541
La 2a 0.227 0.500 0.533
Y 2a 0.378 0.000 0.014
Y 2a 0.164 0.500 0.003
Ge 2a 0.208 0.000 0.796
Ge 2a 0.043 0.000 0.037
Ge 2a 0.389 0.500 0.756
Ge 2a 0.193 0.000 0.302
Ge 2a 0.057 0.000 0.511
Ge 2a 0.406 0.500 0.237
Se 2a 0.145 0.000 0.565
Se 2a 0.266 0.000 0.691
Se 2a 0.242 0.000 0.957
Se 2a 0.015 0.000 0.638
Se 2a 0.353 0.500 0.594
Se 2a 0.151 0.500 0.785
Se 2a 0.336 0.500 0.870
Se 2a 0.446 0.000 0.765
Se 2a 0.088 0.000 0.914
Se 2a 0.078 0.500 0.128
Se 2a 0.205 0.000 0.147
Se 2a 0.271 0.000 0.407
Se 2a 0.454 0.500 0.982
Se 2a 0.332 0.500 0.123
Se 2a 0.146 0.500 0.347
Se 2a 0.391 0.500 0.389
Se 2a 0.454 0.000 0.195
Se 2a 0.024 0.500 0.416
La has 8 Se at 3.00–3.28 Å; Y has 7 or 8 Se at 2.89–3.14 Å; Ge has 4 Se at 2.31–2.45 Å.

The lowest states of the two searches for La2Ge3Se9, in the potential:
group  atoms  Å³/atom  meV/atom
P1        28    27.99       0.0
P-1       28    26.26       3.9
P-1       28    26.26       3.9
P1        28    27.79       4.0
P1        28    28.07       5.3
P1        28    27.79       8.3
P-1       28    28.35       8.4
P-1       28    26.55       9.3
P-1       28    26.98      24.9
P-1       28    26.68      25.5
P1        28    26.79      26.1
P1        14    26.71      31.8

The lowest of them:
P1; a 7.013, b 7.080, c 16.205, α 101.5, β 94.0, γ 94.1
La 0.559 0.798 0.249
La 0.158 0.279 0.314
La 0.516 0.222 0.732
La 0.952 0.735 0.682
Ge 0.158 0.869 0.459
Ge 0.090 0.491 0.912
Ge 0.601 0.267 0.196
Ge 0.431 0.774 0.809
Ge 0.963 0.531 0.092
Ge 0.812 0.102 0.545
Se 0.077 0.266 0.003
Se 0.883 0.002 0.398
Se 0.344 0.576 0.677
Se 0.619 0.472 0.096
Se 0.402 0.024 0.401
Se 0.212 0.009 0.823
Se 0.109 0.632 0.230
Se 0.680 0.387 0.582
Se 0.730 0.944 0.826
Se 0.973 0.756 0.002
Se 0.586 0.454 0.333
Se 0.140 0.067 0.597
Se 0.428 0.550 0.903
Se 0.849 0.064 0.183
Se 0.614 0.875 0.590
Se 0.922 0.406 0.779
Se 0.328 0.054 0.159
Se 0.097 0.559 0.475
La has 7 or 8 Se at 2.99–3.59 Å; Ge has 4 Se at 2.28–2.44 Å.

The lowest states of the two searches for Y2Ge3Se9, in the potential:
group  atoms  Å³/atom  meV/atom
Pm        14    26.22       0.0
Cm        14    26.60       3.1
Pm        14    27.13      10.6
Pm        28    27.05      14.3
Pm        14    28.15      15.2
Cm        14    27.83      15.8
Pm        14    31.41      26.1
P1        14    31.40      38.3
Pm        14    31.02      40.3
Imm2      14    27.67      50.6
P-1       28    25.91      60.6
P1        14    26.63      60.9

The lowest of them:
P1; a 3.752, b 6.372, c 15.659, α 78.7, β 89.9, γ 90.0
Y 0.955 0.884 0.832
Y 0.957 0.115 0.353
Ge 0.458 0.708 0.245
Ge 0.454 0.373 0.939
Ge 0.455 0.966 0.592
Se 0.457 0.353 0.228
Se 0.456 0.249 0.471
Se 0.457 0.772 0.385
Se 0.954 0.506 0.010
Se 0.455 0.133 0.713
Se 0.958 0.910 0.174
Se 0.956 0.729 0.592
Se 0.455 0.573 0.799
Se 0.454 0.002 0.956
Y has 7 Se at 2.85–3.32 Å; Ge has 4 Se at 2.31–2.42 Å.

The lowest states of the two searches for LiLa2Y2Ge6Se18Cl, in the potential:
group  atoms  Å³/atom  meV/atom
P1        60    26.13       0.0
P1        60    26.29       1.7
P1        60    26.28       4.0
P1        60    26.26       4.5
P1        60    26.16       4.6
P1        60    26.32       8.1
P1        30    30.97      28.1
P1        30    30.60      28.9
P1        30    30.98      29.4
P1        60    29.18      29.9
P1        60    30.86      30.2
P1        60    30.66      30.5

The lowest of them:
P1; a 12.575, b 12.727, c 12.802, α 86.3, β 62.0, γ 62.2
Li 0.026 0.556 0.663
Li 0.137 0.932 0.875
La 0.612 0.224 0.498
La 0.313 0.150 0.876
La 0.737 0.809 0.168
La 0.101 0.937 0.200
Y 0.257 0.532 0.834
Y 0.810 0.075 0.804
Y 0.310 0.008 0.455
Y 0.582 0.491 0.124
Ge 0.348 0.629 0.008
Ge 0.505 0.927 0.618
Ge 0.974 0.481 0.983
Ge 0.970 0.150 0.468
Ge 0.380 0.566 0.529
Ge 0.478 0.039 0.071
Ge 0.123 0.354 0.304
Ge 0.760 0.813 0.751
Ge 0.694 0.107 0.186
Ge 0.527 0.645 0.653
Ge 0.981 0.208 0.870
Ge 0.220 0.580 0.327
Se 0.555 0.805 0.455
Se 0.411 0.731 0.088
Se 0.130 0.943 0.423
Se 0.757 0.549 0.154
Se 0.635 0.837 0.973
Se 0.354 0.645 0.361
Se 0.153 0.406 0.028
Se 0.755 0.214 0.639
Se 0.359 0.468 0.122
Se 0.645 0.973 0.660
Se 0.516 0.172 0.946
Se 0.292 0.440 0.612
Se 0.383 0.124 0.588
Se 0.507 0.506 0.816
Se 0.880 0.532 0.387
Se 0.975 0.636 0.254
Se 0.079 0.250 0.489
Se 0.185 0.437 0.431
Se 0.072 0.341 0.804
Se 0.010 0.758 0.365
Se 0.487 0.085 0.249
Se 0.953 0.835 0.687
Se 0.612 0.467 0.473
Se 0.785 0.632 0.705
Se 0.749 0.306 0.920
Se 0.387 0.883 0.805
Se 0.778 0.983 0.305
Se 0.133 0.754 0.022
Se 0.036 0.142 0.021
Se 0.904 0.197 0.321
Se 0.084 0.047 0.711
Se 0.970 0.654 0.906
Se 0.614 0.304 0.263
Se 0.843 0.974 0.000
Se 0.253 0.089 0.128
Se 0.278 0.721 0.692
Cl 0.440 0.291 0.754
Cl 0.470 0.838 0.257
Li has 3 or 6 Se at 2.49–3.04 Å (uncounted ones from 3.06); La has 8 or 9 Se/Cl at 2.83–3.43 Å; Y has 6 or 7 Se/Cl at 2.66–3.08 Å; Ge has 3 or 4 Se at 2.25–2.94 Å; Se–Se contacts of 2.30–2.47 Å.

The lowest states of the two searches for LiY2Ge3Se9Cl, in the potential:
group  atoms  Å³/atom  meV/atom
Cm        16    26.79       0.0
P1        32    26.31       6.8
P1        32    29.70       7.1
P1        32    29.70       7.2
P1        48    29.68       7.6
P1        48    29.79       7.8
P1        48    29.81       7.8
P1        48    29.58       8.2
P1        16    27.32      11.7
Cm        16    26.47      17.9
P1        32    26.16      19.5
P1        32    25.92      25.4

The lowest of them:
Cm; a 31.970, b 3.733, c 7.189, α 90.0, β 91.9, γ 90.0
Li 2a 0.413 0.500 0.195
Y 2a 0.482 0.000 0.766
Y 2a 0.264 0.000 0.343
Ge 2a 0.175 0.500 0.332
Ge 2a 0.355 0.500 0.576
Ge 2a 0.072 0.000 0.814
Se 2a 0.331 0.500 0.265
Se 2a 0.320 0.000 0.721
Se 2a 0.427 0.500 0.561
Se 2a 0.224 0.500 0.584
Se 2a 0.029 0.000 0.543
Se 2a 0.128 0.000 0.328
Se 2a 0.019 0.000 0.031
Se 2a 0.119 0.500 0.834
Se 2a 0.223 0.500 0.090
Cl 2a 0.420 0.000 0.015
Li has 4 Se/Cl at 2.29–2.70 Å; Y has 7 Se/Cl at 2.71–3.20 Å; Ge has 4 Se at 2.33–2.42 Å.

The lowest states of the two searches for LiLa2Ge3Se9Cl, in the potential:
group  atoms  Å³/atom  meV/atom
P1        16    26.64       0.0
Cc        32    26.63       0.3
P1        32    26.61       0.3
P1        32    27.83       6.9
P1        16    27.54       8.6
P1        32    27.28       8.9
P1        32    27.65       9.9
P1        16    27.16      11.9
P1        16    28.20      12.0
P1        32    26.55      13.6
Cm        48    27.11      17.2
P1        16    27.09      17.6

The lowest of them:
P1; a 3.906, b 7.472, c 14.763, α 95.6, β 95.9, γ 92.0
Li 0.821 0.086 0.028
La 0.219 0.187 0.725
La 0.020 0.801 0.246
Ge 0.607 0.102 0.433
Ge 0.410 0.514 0.048
Ge 0.709 0.723 0.708
Se 0.081 0.205 0.350
Se 0.743 0.967 0.821
Se 0.668 0.258 0.577
Se 0.311 0.247 0.957
Se 0.580 0.789 0.404
Se 0.758 0.478 0.793
Se 0.171 0.764 0.610
Se 0.483 0.494 0.205
Se 0.914 0.704 0.024
Cl 0.504 0.013 0.162
Li has 4 Se/Cl at 2.53–2.88 Å; La has 8 Se/Cl at 2.86–3.43 Å; Ge has 4 Se at 2.29–2.47 Å.
